# Optical properties: AlAsXeO5, polymorph S6

The nominal charges in AlAsXeO5 are Al +3, As +5, Xe +2 and O -2.

Optical properties of AlAsXeO5 in polymorph S6
Structure: S6 (P-1), 64 atoms
Spins: collinear, with opposed sublattices, the lowest order found in this cell; U − J: none
Method: independent electrons in r²SCAN+rVV10, shifted by 1.23 eV to HSE06's gap
Left out: excitons, local fields (not in the ±; a field response has them), transitions that need a phonon, spin–orbit coupling in the spectrum, bands over 26 eV up, transitions within an open shell
Not converged: absorption just above the edge, and so its onset and a film's efficiency


VASP, diagonal of the static dielectric tensor before the shift (principal values and birefringence use the whole tensor)
     E(ev)        X           Y           Z
    0.000000    2.325784    2.325657    2.478760

VASP, HSE06's levels at the band edges (eV; both spins have the same)
 spin component 1
 k-point     3 :       0.0000    0.5000    0.0000
  band No.  band energies     occupation
    223      -2.4490      1.00000
    224      -2.4439      1.00000
    225       1.2105      0.00000
    226       1.2116      0.00000
 spin component 1
 k-point     4 :       0.5000    0.5000    0.0000
  band No.  band energies     occupation
    223      -2.4591      1.00000
    224      -2.4589      1.00000
    225       1.1906      0.00000
    226       1.1916      0.00000

Direct transitions in r²SCAN+rVV10, with oscillator strengths f along x, y, z
lowest: 2.405 eV at (0.5, 0, 0), (Xe p 98%) → (O p 98%), f = 0.0007, 0.0006, 0.0004
no single one among the 20 lowest at each point (from at most the 11 highest filled bands to at most the 7 lowest empty ones) has f ≥ 0.05

First and highest prominent peaks of the mean ε₂ below 14 eV
4.62 eV: 0.15, O p → O p 82% and Xe p → O p 14%
12.02 eV: 3.24, Xe p → Xe d 23% and O p → O p 12%
13.20 eV: 3.10, O p → O p 15% and Xe p → O p 15%

Highest prominent peak of the loss function below 25 eV
21.7 eV: 1.58
at the end of that range it is higher, 1.71, so that peak isn't the main loss
the last 2 eV aren't reliable (no local fields, and the bands are running out)

Colour of daylight after 10 µm (CIELAB)
after the shift: L* 100, a* 0, b* 0
with no shift: L* 95, a* -10, b* 112

Values (± is the change between k-meshes, and at least the last digit; the spectrum's two meshes share their count along a₃)
Gap in r²SCAN+rVV10 (eV): 2.40
Gap in HSE06 (eV): 3.63 ± 0.01
Least direct gap after the shift (eV): 3.64 ± 0.01
Gap in HSE06 with r²SCAN's spin–orbit change (eV): 3.28 ± 0.01
Mean electronic permittivity after the shift: 2.24 ± 0.01
Most that the missing bands could add to it, by the sum rule: 0.33
Mean permittivity with no shift: 2.38
Mean index at 589 nm: 1.510 ± 0.002
Birefringence at 589 nm without local fields: 0.046 ± 0.001
Abbe number: 48 ± 1
Energy at which absorption first reaches 1 per µm (eV): 3.93 ± 0.01
Absorption 0.5 eV above the least direct gap (1/µm): 0.3 ± 0.1
Ideal solar efficiency of a 500 nm film (%): 0.2 ± 0.1
Solar limit of a perfect absorber with the same gap (%): 0.8 ± 0.1



Wall time and hardware
r²SCAN+rVV10, self-consistent (for the spectrum), in VASP at 600 eV, 64 atoms of S6 (P-1), 4 k-points, 285 bands: 620 s on 60 CPU cores (AMD EPYC)
r²SCAN+rVV10, dielectric function at the held density (for the spectrum), in VASP at 600 eV, 64 atoms of S6 (P-1), 2 k-points, 600 bands: 272 s on 60 CPU cores (AMD EPYC)
r²SCAN+rVV10, dielectric function at the held density (for the spectrum), in VASP at 600 eV, 64 atoms of S6 (P-1), 6 k-points, 600 bands: 742 s on 60 CPU cores (AMD EPYC)
r²SCAN+rVV10, dipoles at single k-points at the held density (for the spectrum), in VASP at 600 eV, 64 atoms of S6 (P-1), 3 k-points, 300 bands: 715 s on 60 CPU cores (AMD EPYC)
r²SCAN, self-consistent (for HSE06's gap), in VASP at 500 eV, 64 atoms of S6 (P-1), 4 k-points, 285 bands: 872 s on 30 CPU cores (AMD EPYC)
r²SCAN, continued with the band edges' points (for HSE06's gap), in VASP at 500 eV, 64 atoms of S6 (P-1), 5 k-points, 285 bands: 448 s on 30 CPU cores (AMD EPYC)
HSE06, self-consistent from converged r²SCAN orbitals (for HSE06's gap), in VASP at 500 eV, 64 atoms of S6 (P-1), 5 k-points, 240 bands: 4204 s on 30 CPU cores (AMD EPYC)
r²SCAN, self-consistent (for the error bar of HSE06's gap), in VASP at 500 eV, 64 atoms of S6 (P-1), 2 k-points, 282 bands: 680 s on 16 CPU cores (AMD EPYC)
r²SCAN, continued with the band edges' points (for the error bar of HSE06's gap), in VASP at 500 eV, 64 atoms of S6 (P-1), 3 k-points, 284 bands: 483 s on 16 CPU cores (AMD EPYC)
HSE06, self-consistent from converged r²SCAN orbitals (for the error bar of HSE06's gap), in VASP at 500 eV, 64 atoms of S6 (P-1), 3 k-points, 240 bands: 2571 s on 16 CPU cores (AMD EPYC)
r²SCAN, self-consistent (for the spin–orbit change), in VASP at 500 eV, 64 atoms of S6 (P-1), 4 k-points, 285 bands: 609 s on 60 CPU cores (AMD EPYC)
r²SCAN, continued with the band edges' points (for the spin–orbit change), in VASP at 500 eV, 64 atoms of S6 (P-1), 5 k-points, 285 bands: 400 s on 60 CPU cores (AMD EPYC)
Rough PBE steps, only to start the orbitals of spinors (for the spin–orbit change), in VASP at 500 eV, 64 atoms of S6 (P-1), 4 k-points, 570 bands: 602 s on 60 CPU cores (AMD EPYC)
r²SCAN with spin–orbit coupling, self-consistent (for the spin–orbit change), in VASP at 500 eV, 64 atoms of S6 (P-1), 4 k-points, 570 bands: 2891 s on 60 CPU cores (AMD EPYC)
r²SCAN with spin–orbit coupling, continued with the band edges' points (for the spin–orbit change), in VASP at 500 eV, 64 atoms of S6 (P-1), 5 k-points, 570 bands: 2934 s on 60 CPU cores (AMD EPYC)

Further known sources of error: the limited number of empty bands; the electrons' incomplete convergence.
